# A search for the full decomposition for S60: SrCoCu3O4

Its self-consistent runs, the preliminary ones and those for corrections included. Energies and band edges depend on the cutoff and k-points, and different programs and functionals share no zero
| Program | Functional | Cutoff (eV) | Cell | Å³/atom | k-points | Energy (eV) | Pressure (GPa) | Largest force (eV/Å) |
| --- | --- | --- | --- | --- | --- | --- | --- | --- |
| VASP | r2scan+rvv10 (spin) | 500 | Co1Cu1O2 | 9.812 | 28 | −39.24350 |  | 2.4470 |
| VASP | r2scan+rvv10 (spin) | 600 | Co1Cu1O2 | 10.813 | 35 | −39.69738 | 0.169 | 0.0181 |
| VASP | r2scan+rvv10 | 500 | Co1Cu1O2 | 10.813 | 49 | −40.15103 |  | 1.9113 |
| VASP | r2scan+rvv10 (spin) | 500 | Co1Cu1O2 | 10.813 | 49 | −39.66591 |  | 0.0392 |
| VASP | r2scan+rvv10 (spin) | 500 | Co1Cu1O2 | 10.813 | 49 | −39.66591 |  | 0.0374 |
| VASP | r2scan+rvv10 (spin) | 500 | Co2Cu2O4 | 10.813 | 64 | −79.56245 |  | 0.3225 |
| VASP | r2scan+rvv10 (spin) | 500 | Co1Cu1O2 | 10.813 | 48 | −39.66749 |  | 0.0426 |
| VASP | r2scan+rvv10 (spin) | 500 | Co2Cu2O4 | 10.813 | 64 | −79.56251 |  | 0.3192 |
| VASP | r2scan+rvv10 (spin) | 500 | Co2Cu2O4 | 10.813 | 24 | −79.36574 |  | 0.0813 |
| VASP | r2scan+rvv10 (spin) | 500 | Co4Cu4O8 | 10.813 | 38 | −158.84919 |  | 0.2413 |
| VASP | r2scan+rvv10 (spin) | 500 | Co2Cu2O4 | 10.813 | 57 | −79.52525 |  | 0.4729 |
| VASP | r2scan+rvv10 (spin) | 500 | Co4Cu4O8 | 10.813 | 66 | −158.89254 |  | 0.1581 |
| VASP | r2scan+rvv10 (spin) | 500 | Co1Cu1O2 | 10.813 | 60 | −39.66673 |  | 0.0396 |
| VASP | r2scan+rvv10 | 600 | Co1Cu1O2 | 9.697 | 35 | −40.59644 | −0.027 | 0.0093 |
| VASP | r2scan+rvv10 | 600 | Co1Cu1O2 | 9.697 | 66 | −40.59691 | −0.117 | 0.0083 |
| VASP | r2scan+rvv10 (spin) | 500 | Co1Cu1O2 | 9.697 | 49 | −39.18510 |  | 2.5704 |
| VASP | r2scan+rvv10 (spin) | 500 | Co1Cu1O2 | 9.697 | 49 | −40.55959 |  | 0.0131 |
| VASP | r2scan+rvv10 (spin) | 500 | Co2Cu2O4 | 9.697 | 67 | −81.11891 |  | 0.0141 |
| VASP | r2scan+rvv10 (spin) | 500 | Co2Cu2O4 | 9.697 | 67 | −81.11891 |  | 0.0145 |
| VASP | r2scan+rvv10 (spin) | 500 | Co2Cu2O4 | 9.697 | 57 | −81.12028 |  | 0.0141 |
| VASP | r2scan+rvv10 (spin) | 500 | Co1Cu1O2 | 9.697 | 48 | −40.56024 |  | 0.0134 |
| VASP | r2scan+rvv10 (spin) | 600 | Co1Cu1O2 | 9.691 | 35 | −40.59638 | 0.030 | 0.0009 |
| VASP | r2scan+rvv10 (spin) | 600 | Co1Cu1O2 | 9.692 | 35 | −40.59639 | 0.101 | 0.0005 |
| VASP | r2scan+rvv10 (spin) | 500 | Sr2Cu2O4 | 14.267 | 16 | −98.96668 |  | 0.0604 |
| VASP | r2scan+rvv10 (spin) | 600 | Sr2Cu2O4 | 14.047 | 22 | −99.01411 | 0.021 | 0.0129 |
| VASP | r2scan+rvv10 (spin) | 600 | Sr2Cu2O4 | 14.046 | 22 | −99.01410 | −0.006 | 0.0133 |
| VASP | r2scan+rvv10 (spin) | 500 | Sr2Cu2O4 | 14.047 | 40 | −98.99516 |  | 0.2481 |
| VASP | r2scan+rvv10 | 500 | Sr2Cu2O4 | 14.047 | 40 | −98.97624 |  | 0.2541 |
| VASP | r2scan+rvv10 (spin) | 500 | Sr2Cu2O4 | 14.047 | 40 | −98.97620 |  | 0.2501 |
| VASP | r2scan+rvv10 (spin) | 500 | Sr4Cu4O8 | 14.047 | 28 | −197.95447 |  | 0.0581 |
| VASP | r2scan+rvv10 | 500 | Sr2Cu2O4 | 14.047 | 43 | −98.98448 |  | 0.4307 |
| VASP | r2scan+rvv10 (spin) | 500 | Sr4Cu4O8 | 14.047 | 50 | −198.33200 |  | 0.1606 |
| VASP | r2scan+rvv10 | 500 | Sr2Cu2O4 | 14.047 | 45 | −98.98464 |  | 0.4299 |
| VASP | r2scan+rvv10 (spin) | 500 | Sr4Cu4O8 | 14.047 | 28 | −197.99005 |  | 0.2693 |
| VASP | r2scan+rvv10 (spin) | 600 | Sr4Cu4O8 | 14.060 | 10 | −198.30923 | 0.042 | 0.0190 |
| VASP | r2scan+rvv10 (spin) | 500 | Sr4Cu4 | 31.229 | 10 | −120.84067 |  | 0.0515 |
| VASP | r2scan+rvv10 | 600 | Sr4Cu4 | 30.838 | 10 | −120.82071 | 0.030 | 0.0039 |
| VASP | r2scan+rvv10 (spin) | 500 | Sr4Cu4 | 30.838 | 20 | −120.85574 |  | 0.1232 |
| VASP | r2scan+rvv10 | 500 | Sr4Cu4 | 30.838 | 20 | −120.85574 |  | 0.1241 |
| VASP | r2scan+rvv10 | 600 | Sr4Cu4 | 30.838 | 28 | −120.78042 | 0.078 | 0.0495 |
| VASP | r2scan+rvv10 (spin) | 500 | Sr1Cu5 | 15.609 | 12 | −72.37258 |  | 0.0000 |
| VASP | r2scan+rvv10 | 600 | Sr1Cu5 | 15.434 | 16 | −72.37584 | 0.126 | 0.0000 |
| VASP | r2scan+rvv10 (spin) | 500 | Sr1Cu5 | 15.434 | 35 | −72.48562 |  | 0.0000 |
| VASP | r2scan+rvv10 | 500 | Sr1Cu5 | 15.434 | 35 | −72.48563 |  | 0.0000 |
| VASP | r2scan+rvv10 | 600 | Sr1Cu5 | 15.434 | 60 | −72.49949 | −0.012 | 0.0000 |
